# The study of self-trapping for RbTlP2O6: KRbTlP3O9

Its other runs
| Program | Run | Functional | Cutoff or basis | Atoms | k-mesh | Energy (eV) | Levels round the gap (eV) |
| --- | --- | --- | --- | --- | --- | --- | --- |
| VASP | supercell | pbesol | 300 eV | 80 | one point | −532.78054 | 0.416 0.459 5.149 5.439 |
| VASP | supercell | r2scan+rvv10 | 420 eV | 80 | one point | −1130.29200 | 0.230 0.253 5.570 5.718 |
| VASP | supercell distorted for a carrier | pbesol | 300 eV | 80 | one point | −531.83398 | 0.417 2.079 5.126 5.317 |
| VASP | supercell distorted for a carrier | pbesol | 300 eV | 80 | one point | −531.80993 | 0.431 2.100 5.120 5.314 |
| VASP | supercell distorted for a carrier | pbesol | 300 eV | 80 | one point | −531.88222 | 0.411 2.023 5.130 5.324 |
| VASP | supercell distorted for a carrier | pbesol | 300 eV | 80 | one point | −531.83538 | 0.416 2.078 5.123 5.323 |
| VASP | supercell distorted for a carrier | pbesol | 300 eV | 80 | one point | −531.81346 | 0.413 2.097 5.122 5.321 |
| VASP | supercell distorted for a carrier | pbesol | 300 eV | 80 | one point | −531.87532 | 0.422 2.034 5.127 5.328 |
| VASP | supercell distorted for a carrier | r2scan+rvv10 | 420 eV | 80 | one point | −1129.20203 | 0.236 2.115 5.516 5.573 |
| VASP | supercell | pbesol | 300 eV | 80 | one point | −532.77761 | 0.414 0.456 5.147 5.438 |
| VASP | supercell distorted for a carrier | pbesol | 300 eV | 80 | one point | −532.35117 | 0.971 1.190 5.146 5.322 |
| VASP | supercell distorted for a carrier | pbesol | 300 eV | 80 | one point | −532.33705 | 0.981 1.221 5.154 5.338 |
| VASP | supercell distorted for a carrier | r2scan+rvv10 | 420 eV | 80 | one point | −1129.80392 | 0.864 1.100 5.554 5.587 |
